# Powder patterns and thermal motion: Fr5Hg, polymorph S5

DFT here is VASP in r²SCAN+rVV10.

Fr5Hg is treated as an alloy, with no charges.

Conventional cell of polymorph S5 in DFT, without thermal expansion
| Space group | a (Å) | b | c | α (°) | β | γ |
| --- | --- | --- | --- | --- | --- | --- |
| P1 | 5.176 | 19.412 | 46.789 | 78.1 | 88.5 | 89.1 |

Its highest X-ray peaks from 2θ = 3.1° to 70°, simulated for a wavelength of 1.5406 Å and lines 0.12° wide, each given by the reflection that adds the most at its top
| h k l | d (Å) | 2θ (°) | Peak's height (highest = 100) |
| --- | --- | --- | --- |
| 0 0 2 | 22.883 | 3.86 | 100 |
| 0 0 3 | 15.255 | 5.79 | 45 |
| 0 0 10 | 4.577 | 19.38 | 68 |
| −1 1 5 | 4.431 | 20.02 | 53 |
| 0 4 −4 | 4.096 | 21.68 | 75 |
| 1 3 2 | 4.072 | 21.81 | 53 |

Mean square displacements in S5 at 300 K, in PET-MAD (Å²)
| Hg | Fr |
| --- | --- |
| 0.0562 | 0.0476 |

Limits and warnings
Texture, absorption, anomalous scattering and diffuse scattering are left out.
The peaks' angles have no error bar, since PET-MAD's relaxed structure is too far from DFT's for their lines to be compared.
No thermal expansion could be calculated for S5, so its cell is the static one, and a warm sample's lines would shift.
For these phonons DFT's structure of S5 was relaxed afresh in PET-MAD, which changed it by 11.3% in volume and up to 0.65 Å in an atom's place. Only the thermal motion and expansion come from the result, which can differ from the search's structure too.
With the force constants interpolated between the supercell's own wave vectors, S5 has imaginary modes down to 0.18i THz, which are left out of any sum that meets them. At q = (−1/3, −1/12, −1/4) in the conventional cell's reciprocal axes, interpolation gives 0.17i THz, and a supercell that holds that wave vector gives 0.44 THz. So that mode is an artefact of the interpolation.
In S5 52% of the rms force at 100 K isn't harmonic, so its values at that temperature and above are rough.
No neutron scattering length is tabulated for Fr in pymatgen, so there is no neutron pattern.

Potential
The potential here is PET-MAD (pet-mad-s v1.6.0), an open one that learned r²SCAN and covers these elements. It has no spin–orbit coupling, and no bar covers that. Fr is given a mass of 223.02, and the heat and damage of radioactive decay are left out.
